# A search for the whole electrode reaction for S1: Ta4Se3O19

Its self-consistent runs, the preliminary ones and those for corrections included. Energies and band edges depend on the cutoff and k-points, and different programs and functionals share no zero
| Program | Functional | Cutoff (eV) | Cell | Å³/atom | k-points | Energy (eV) | Pressure (GPa) | Largest force (eV/Å) |
| --- | --- | --- | --- | --- | --- | --- | --- | --- |
| VASP | r2scan+rvv10 (spin) | 500 | O8 | 12.975 | 12 | −45.84282 |  | 0.6843 |
| VASP | r2scan+rvv10 (spin) | 600 | O8 | 16.454 | 12 | −46.56325 | 0.070 | 0.0352 |
| VASP | r2scan+rvv10 (spin) | 600 | O8 | 16.393 | 9 | −46.56359 | 0.007 | 0.0042 |
| VASP | r2scan+rvv10 | 500 | O8 | 16.393 | 9 | −40.87265 |  | 0.2181 |
| VASP | r2scan+rvv10 (spin) | 500 | O8 | 16.393 | 9 | −46.54343 |  | 0.1065 |
| VASP | r2scan+rvv10 (spin) | 500 | O8 | 16.393 | 9 | −46.54144 |  | 0.0978 |
| VASP | r2scan+rvv10 (spin) | 500 | O16 | 16.393 | 9 | −93.06972 |  | 0.0945 |
| VASP | r2scan+rvv10 (spin) | 500 | O16 | 16.393 | 10 | −93.08538 |  | 0.0902 |
| VASP | r2scan+rvv10 (spin) | 600 | O8 | 16.393 | 26 | −46.56325 | −0.108 | 0.0045 |
| VASP | r2scan+rvv10 (spin) | 500 | O8 | 12.975 | 24 | −45.84319 |  | 0.6848 |
| VASP | r2scan+rvv10 (spin) | 500 | O8 | 12.975 | 24 | −46.15198 |  | 0.6853 |
| VASP | r2scan+rvv10 (spin) | 500 | O16 | 12.975 | 22 | −92.15458 |  | 0.7489 |
| VASP | r2scan+rvv10 (spin) | 500 | Ta4O10 | 11.979 | 13 | −304.36861 |  | 0.1616 |
| VASP | r2scan+rvv10 | 600 | Ta4O10 | 11.812 | 12 | −304.39699 | 0.010 | 0.0257 |
| VASP | r2scan+rvv10 | 600 | Ta4O10 | 11.812 | 37 | −304.39515 | 0.002 | 0.0280 |
| VASP | r2scan+rvv10 (spin) | 500 | Ta8Se8O36 | 14.596 | 5 | −834.00848 |  | 0.1244 |
| VASP | r2scan+rvv10 | 600 | Ta8Se8O36 | 14.238 | 4 | −834.15866 | 0.045 | 0.0191 |
| VASP | r2scan+rvv10 | 600 | Ta8Se8O36 | 14.238 | 14 | −834.16024 | 0.007 | 0.0189 |
| VASP | r2scan+rvv10 (spin) | 500 | Li2O1 | 7.961 | 16 | −19.90133 |  | 0.0000 |
| VASP | r2scan+rvv10 | 600 | Li2O1 | 7.968 | 10 | −19.90801 | 0.002 | 0.0000 |
| VASP | r2scan+rvv10 | 600 | Li2O1 | 7.968 | 35 | −19.90823 | 0.003 | 0.0000 |
| VASP | r2scan+rvv10 (spin) | 500 | Li2Se1 | 17.959 | 10 | −26.54861 |  | 0.0000 |
| VASP | r2scan+rvv10 | 600 | Li2Se1 | 17.710 | 8 | −26.54874 | −0.004 | 0.0000 |
| VASP | r2scan+rvv10 | 600 | Li2Se1 | 17.710 | 20 | −26.55889 | −0.231 | 0.0000 |
| VASP | r2scan+rvv10 (spin) | 500 | Ta30 | 18.439 | 5 | −1521.45746 |  | 0.0846 |
| VASP | r2scan+rvv10 | 600 | Ta30 | 18.267 | 7 | −1521.84155 | −0.011 | 0.0128 |
| VASP | r2scan+rvv10 (spin) | 500 | Ta30 | 18.267 | 12 | −1521.55462 |  | 0.0530 |
| VASP | r2scan+rvv10 | 500 | Ta30 | 18.267 | 12 | −1521.55463 |  | 0.0527 |
| VASP | r2scan+rvv10 | 600 | Ta30 | 18.267 | 18 | −1521.74568 | −0.029 | 0.0365 |
